# Thermal expansion and heat capacity: Cs7K6Rb7Tl7N9, polymorph S117

The nominal charges in Cs7K6Rb7Tl7N9 are Cs +1, K +1, Rb +1, Tl +1 and N -3.

Thermal expansion and heat capacity of polymorph S117, from harmonic phonons in the learned potential
| T (K) | Heat capacity at a fixed cell (J/(K mol of atoms)) | Vibrational entropy (J/(K mol of atoms)) |
| --- | --- | --- |
| 50 | 16.54 | 15.67 |
| 100 | 20.72 | 28.75 |
| 150 | 22.03 | 37.43 |
| 200 | 22.63 | 43.86 |
| 250 | 22.97 | 48.95 |
| 300 | 23.20 | 53.16 |
| 350 | 23.37 | 56.75 |
| 400 | 23.51 | 59.88 |
| 450 | 23.63 | 62.65 |
| 500 | 23.74 | 65.15 |
| 600 | 23.93 | 69.49 |
| 700 | 24.09 | 73.19 |
| 800 | 24.22 | 76.42 |
| 900 | 24.32 | 79.28 |
| 1000 | 24.41 | 81.85 |

Limits and warnings
Polymorph S117's thermal expansion couldn't be calculated. To first order, warming to 300 K would strain it by 1.2% in the mean and 4.1% along one direction, and that theory is used only up to 1.7% and 3%. On the 10×10×4 mesh that gives the expansion, which can miss softer modes between its points, its lowest interpolated branch reaches 0.08 THz, and so soft a branch can make the strains from warming far too large.
For these phonons DFT's structure of S117 was relaxed afresh in the learned potential, which changed it by −3.3% in volume and up to 0.66 Å in an atom's place. The phonons are those of the result, which can differ from the search's structure too.
In S117 46% of the rms force at 100 K isn't harmonic, so its values at that temperature and above are rough.
No separate long-range electric term is added to the phonons, so the splitting of longitudinal from transverse optical modes is missing at Γ and rough near it.
Values above room temperature assume that the phase survives. The electrons' heat capacity is left out.

Wall time and hardware
The relaxation and the phonons at rest, under strain and at each volume, with their tests, in the learned potential, for S117 (36 atoms in the cell): 152 s on one H100 and 20 CPU cores, both shared with up to five other calculations.
